# The study of a defect in HSE06 for S1: Na5SbO

Its self-consistent runs, the preliminary ones and those for corrections included. Energies and band edges depend on the cutoff and k-points, and different programs and functionals share no zero. A gap that is reported also takes in k-points off these meshes
| Program | Functional | Cutoff (eV) | Cell | Å³/atom | k-points | Energy (eV) | Band edges on its mesh (eV) | Pressure (GPa) | Largest force (eV/Å) |
| --- | --- | --- | --- | --- | --- | --- | --- | --- | --- |
| Our DFT code | r2scan+rvv10 | 500 | Na20Sb4O4 | 21.218 | 8 | −58040.26262 | 4.0935 5.4451 | 0.156 | 0.0263 |
| Our DFT code | r2scan+rvv10 | 500 | Na20Sb4O4 | 21.327 | 8 | −58040.27099 | 4.0509 5.3952 | 0.001 | 0.0063 |
| Our DFT code | r2scan+rvv10 | 500 | Na20Sb4O4 | 21.327 | 22 | −58040.27802 | 4.0499 5.3948 | 0.005 | 0.0061 |
| Our DFT code | r2scan (the frozen core as stored) | 500 | Na20Sb4O4 | 21.327 | 8 | −58057.98421 | 4.0734 5.4518 | 0.387 | 0.0066 |
| Our DFT code | r2scan (the frozen core as stored) | 500 | Na20Sb4O4 | 21.327 | 22 | −58057.99091 | 4.0725 5.4514 | 0.391 | 0.0066 |
| Our DFT code | r2scan (the frozen core as stored) | 500 | Na20Sb4O4 | 21.327 | 22 | −58057.99091 | 4.0725 5.4514 |  |  |
| Our DFT code | hse06 (the frozen core as stored) | 500 | Na20Sb4O4 | 21.327 | 6 | −57966.96697 | 3.8461 5.3072 |  |  |
| Our DFT code | r2scan (the frozen core as stored) | 500 | Na20Sb4O4 | 21.327 | 16 | −58057.98980 | 4.0726 5.4515 | 0.390 | 0.0065 |
| VASP | r2scan | 420 | Na20Sb4O4 | 21.327 | 16 | −223.58425 |  | −0.239 | 0.0337 |
| VASP | r2scan+rvv10 | 420 | Na20Sb4O4 | 21.327 | 16 | −216.66300 |  | −0.625 | 0.0356 |
| Our DFT code | r2scan | 500 | Na20Sb4O4 | 21.327 | 8 | −58057.98404 | 4.0733 5.4522 | 0.390 | 0.0069 |
| Our DFT code | r2scan | 500 | Na20Sb4O4 | 21.327 | 22 | −58057.99074 | 4.0724 5.4518 | 0.393 | 0.0068 |
| Our DFT code | r2scan | 500 | Na20Sb4O4 | 21.327 | 8 | −58057.98404 | 4.0733 5.4522 |  |  |
| Our DFT code | r2scan | 500 | Na20Sb4O4 | 21.327 | 20 | −58057.98962 | 4.0726 5.4519 |  |  |

Its other runs
| Program | Run | Functional | Cutoff or basis | Atoms | k-mesh | Charge | Energy (eV) | Levels round the gap (eV) |
| --- | --- | --- | --- | --- | --- | --- | --- | --- |
| VASP | supercell | pbesol | 300 eV | 112 | one point |  | −356.13918 | 1.937 1.988 3.660 3.860 |
| VASP | supercell | pbesol | 300 eV | 112 | one point | +1 | −358.93311 | 1.945 2.007 3.609 3.845 |
| VASP | supercell | pbesol | 300 eV | 112 | one point | -1 | −351.74434 | 1.984 3.582 3.799 3.946 |
| VASP | supercell | pbesol | 300 eV | 112 | one point | -1 | −351.74435 | 1.984 3.580 3.798 3.947 |
| VASP | supercell | pbesol | 300 eV | 112 | one point | -1 | −351.74463 | 1.984 3.581 3.799 3.946 |
| VASP | supercell | pbesol | 300 eV | 112 | one point | -1 | −351.74410 | 1.984 3.581 3.799 3.946 |
| VASP | supercell | pbesol | 300 eV | 112 | one point | -1 | −351.74291 | 1.984 3.582 3.799 3.945 |
| VASP | supercell | pbesol | 300 eV | 112 | one point |  | −355.34751 | 1.991 3.568 3.807 3.914; 1.944 1.997 3.627 3.837 |
| VASP | supercell | pbesol | 300 eV | 112 | one point |  | −355.34769 | 1.991 3.565 3.807 3.911; 1.945 1.997 3.625 3.836 |
| VASP | supercell | r2scan+rvv10 | 420 eV | 112 | one point |  | −866.69235 | 1.460 1.509 3.675 3.852 |
| VASP | supercell | r2scan+rvv10 | 420 eV | 112 | one point | +1 | −869.95300 | 1.478 1.543 3.609 3.849 |
| VASP | supercell | hse06 | 420 eV | 112 | one point | +1 | −398.95600 | 1.232 1.300 3.556 3.814 |
| VASP | supercell | hse06 | 420 eV | 112 | one point |  | −396.55976 | 1.218 1.267 3.618 3.819 |
| VASP | supercell | hse06 | 420 eV | 112 | one point |  | −395.51013 | 1.267 3.373 3.732 3.844; 1.227 1.272 3.587 3.791 |
